# Adsorption in HSE06 for S1: In2Ni3Si3

Its self-consistent runs, the preliminary ones and those for corrections included. Energies and band edges depend on the cutoff and k-points, and different programs and functionals share no zero. A gap that is reported also takes in k-points off these meshes
| Program | Functional | Cutoff (eV) | Cell | Å³/atom | k-points | Energy (eV) | Band edges on its mesh (eV) | Pressure (GPa) | Largest force (eV/Å) |
| --- | --- | --- | --- | --- | --- | --- | --- | --- | --- |
| Our DFT code | r2scan+rvv10 | 500 | Ni12In8Si12 | 15.059 | 13 | −122684.15009 |  | 0.013 | 0.0671 |
| Our DFT code | r2scan+rvv10 | 500 | Ni12In8Si12 | 15.065 | 42 | −122684.21969 |  | 0.011 | 0.0029 |
| Our DFT code | r2scan+rvv10 | 500 | Ni12In8Si12 | 15.065 | 98 | −122684.21671 |  | 0.012 | 0.0278 |
| Our DFT code | r2scan+rvv10 | 500 | In8Si12Ni12 | 21.903 | 42 | −122682.88716 |  | −0.584 | 0.2318 |
| Our DFT code | r2scan+rvv10 | 500 | In8Si12Ni12 | 21.903 | 42 | −122682.90232 |  | −0.582 | 0.2321 |
| Our DFT code | r2scan+rvv10 | 500 | In16Si24Ni24H1 | 21.566 | 10 | −245381.61463 |  | −0.500 | 0.2188 |
| Our DFT code | r2scan+rvv10 | 500 | In16Si24Ni24 | 21.903 | 10 | −245365.94821 |  | −0.579 | 0.2414 |
| Our DFT code | r2scan+rvv10 | 500 | In16Si24Ni24H1 | 21.566 | 10 | −245381.41771 |  | −0.579 | 0.3828 |
| Our DFT code | r2scan+rvv10 | 500 | In16Si24Ni24 | 21.903 | 10 | −245365.95659 |  | −0.572 | 0.2416 |
| Our DFT code | r2scan+rvv10 | 500 | In16Si24Ni24H1 | 21.566 | 10 | −245381.48988 |  | −0.574 | 0.2688 |
| Our DFT code | r2scan+rvv10 | 500 | In16Si24Ni24H1 | 21.566 | 10 | −245381.46155 |  | −0.606 | 0.2975 |
| Our DFT code | r2scan+rvv10 | 500 | In16Si24Ni24H1 | 21.566 | 10 | −245381.25670 |  | −0.424 | 0.2630 |
| Our DFT code | r2scan+rvv10 | 500 | In16Si24Ni24H1 | 21.566 | 10 | −245381.25331 |  | −0.430 | 0.2498 |
| Our DFT code | r2scan+rvv10 | 500 | In16Si24Ni24H1 | 21.566 | 13 | −245381.56476 |  | −0.396 | 0.2684 |
| Our DFT code | r2scan+rvv10 | 500 | In16Si24Ni24 | 21.903 | 13 | −245365.82727 |  | −0.569 | 0.2238 |
| Our DFT code | r2scan+rvv10 | 500 | In16Si24Ni24H1 | 21.566 | 13 | −245381.33701 |  | −0.526 | 0.2716 |
| Our DFT code | r2scan+rvv10 | 500 | In16Si24Ni24 | 21.903 | 13 | −245365.83898 |  | −0.562 | 0.2240 |
| Our DFT code | r2scan+rvv10 | 500 | In16Si24Ni24H1 | 21.566 | 13 | −245381.33739 |  | −0.536 | 0.2796 |
| Our DFT code | r2scan+rvv10 | 500 | In16Si24Ni24H1 | 21.566 | 25 | −245381.56652 |  | −0.396 | 0.2449 |
| Our DFT code | r2scan+rvv10 | 500 | In16Si24Ni24 | 21.903 | 25 | −245365.83142 |  | −0.571 | 0.2470 |
| Our DFT code | r2scan+rvv10 | 500 | In16Si24Ni24 | 21.903 | 13 | −245365.82891 |  | −0.530 | 0.2357 |
| Our DFT code | r2scan+rvv10 | 500 | H2 | 975.000 | 1 | −31.80139 | −10.7587 0.1264 | 0.000 | 0.0089 |
| Our DFT code | hse06+d4 | 420 | In16Si24Ni24 | 21.903 | 10 | −245046.57333 |  |  | 0.2363 |
| Our DFT code | hse06+d4 | 420 | In16Si24Ni24H1 | 21.566 | 10 | −245062.31887 |  |  | 0.2636 |
| Our DFT code | r2scan+rvv10 | 500 | In16Si24Ni24H1 | 21.566 | 10 | −245381.62739 |  |  | 0.2460 |
| Our DFT code | r2scan+rvv10 | 500 | In16Si24Ni24H1 | 21.566 | 25 | −245381.56652 |  |  | 0.2449 |
| Our DFT code | r2scan+rvv10 | 500 | In16Si24Ni24 | 21.903 | 10 | −245365.94821 |  |  | 0.2414 |
| Our DFT code | r2scan+rvv10 | 500 | In16Si24Ni24 | 21.903 | 25 | −245365.83142 |  |  | 0.2470 |
| Our DFT code | hse06+d4 | 420 | H2 | 975.000 | 1 | −31.79663 | −11.5705 −0.0797 |  | 0.1289 |
